# Searches of neighbouring compositions: Yb2Os3S8O24

DFT here is VASP in r²SCAN+rVV10. “The potential” is a learned interatomic potential.

Yb2S2O9, as DFT relaxed it:
C2/m; a 13.988, b 6.809, c 10.157, α 90.0, β 130.8, γ 90.0
Yb 4i 0.944 0.000 0.599
Yb 4i 0.311 0.000 0.863
S 4i 0.910 0.500 0.666
S 4i 0.671 0.500 0.056
O 8j 0.686 0.324 0.154
O 8j 0.062 0.675 0.386
O 4i 0.018 0.500 0.143
O 4i 0.276 0.000 0.589
O 4i 0.231 0.500 0.959
O 4i 0.044 0.000 0.884
O 4i 0.884 0.000 0.345
Yb has 6 or 7 O at 2.08–2.49 Å; S has 4 O at 1.45–1.50 Å.

The relaxation of Yb2S2O9 on the coarser k-mesh, printed by the script:
step   energy/eV  volume/Å³  force/(eV/Å)  pressure/GPa  cycles
   1  -335.38109    369.018        0.4185         1.132       5
   2  -335.37348    361.667        0.4431         1.551      49
   3   -335.3811    369.018        0.4186         1.116       5
   4  -335.37307    361.667        0.4425         2.095      39
   5  -335.41721    366.123        0.0355         0.021       5

VASP's OSZICAR for Yb2S2O9, on the final 4×4×3 k-mesh:
       N       E                     dE             d eps       ncg     rms          rms(c)
DAV:   1    -0.335431188807E+03   -0.33543E+03   -0.32020E-04 25722   0.810E-02    0.154E-01
DAV:   2    -0.335431189282E+03   -0.47500E-06   -0.13560E-05 16677   0.633E-02    0.128E-01
DAV:   3    -0.335431187996E+03    0.12860E-05   -0.30388E-06 14661   0.106E-01    0.105E-01
DAV:   4    -0.335431186798E+03    0.11979E-05   -0.54860E-06 13968   0.164E-01    0.650E-02
DAV:   5    -0.335431184822E+03    0.19753E-05   -0.13254E-05 13671   0.272E-01
   1 F= -.33543118E+03 E0= -.33543117E+03  d E =-.200034E-04  mag=     4.0000

YbS2O7, as DFT relaxed it:
P1; a 5.244, b 5.343, c 9.791, α 96.3, β 99.6, γ 102.1
Yb 0.120 0.120 0.515
Yb 0.575 0.912 0.978
S 0.155 0.896 0.225
S 0.661 0.407 0.298
S 0.112 0.287 0.868
S 0.578 0.749 0.624
O 0.651 0.734 0.774
O 0.288 0.533 0.937
O 0.817 0.796 0.561
O 0.047 0.289 0.717
O 0.213 0.175 0.289
O 0.085 0.755 0.341
O 0.391 0.837 0.180
O 0.665 0.304 0.155
O 0.867 0.243 0.925
O 0.399 0.507 0.549
O 0.929 0.835 0.107
O 0.248 0.075 0.895
O 0.773 0.262 0.401
O 0.447 0.968 0.609
Yb has 7 O at 2.16–2.48 Å; S has 2 or 4 O at 1.45–1.50 Å.

The relaxation of YbS2O7 on the coarser k-mesh, printed by the script:
step   energy/eV  volume/Å³  force/(eV/Å)  pressure/GPa  cycles
   1  -222.11211    262.614        0.6296         1.305       5
   2  -222.11108    257.388        0.6613         1.531      51
   3   -222.1321    261.436        0.0674        -0.101      55
   4   -222.1312    261.625        0.1065        -0.396      23
   5  -222.13443    260.711        0.0274         0.338      27
   6  -222.13004     262.97        0.0835        -0.154      56
   7  -222.13401    261.981        0.0286        -0.224      28
   8  -222.13456    261.561        0.0099        -0.119      26

VASP's OSZICAR for YbS2O7, on the final 5×5×3 k-mesh:
       N       E                     dE             d eps       ncg     rms          rms(c)
DAV:   1    -0.222134974222E+03   -0.22213E+03   -0.13200E-04 27840   0.878E-02    0.765E-02
DAV:   2    -0.222134974319E+03   -0.96818E-07   -0.39864E-06 14990   0.640E-02    0.672E-02
DAV:   3    -0.222134973825E+03    0.49431E-06   -0.10909E-05 15780   0.293E-01    0.315E-02
DAV:   4    -0.222134974543E+03   -0.71838E-06   -0.29885E-06 13210   0.106E-01    0.231E-02
DAV:   5    -0.222134974551E+03   -0.72978E-08   -0.20195E-06 12030   0.495E-02
   1 F= -.22213497E+03 E0= -.22213497E+03  d E =-.749355E-27  mag=     2.0000

Yb2SO6, as DFT relaxed it:
C2/c; a 13.171, b 4.092, c 7.868, α 90.0, β 108.1, γ 90.0
Yb 8f 0.671 0.012 0.084
S 4e 0.000 0.948 0.250
O 8f 0.744 0.523 0.123
O 8f 0.000 0.733 0.098
O 8f 0.596 0.651 0.300
Yb has 7 O at 2.20–2.55 Å; S has 4 O at 1.46–1.48 Å.

The relaxation of Yb2SO6 on the coarser k-mesh, printed by the script:
step   energy/eV  volume/Å³  force/(eV/Å)  pressure/GPa  cycles
   1  -273.13832    204.128        0.2994        -1.183      92
   2  -273.15334    201.655        0.0267          0.37      57
   3  -273.16043    201.863        0.0305        -0.307      33
   4  -273.16139    201.254        0.0174        -0.178      46
   5  -273.16195    201.166        0.0133          0.14      25
   6  -273.15791    201.331        0.0756         0.303      51
   7   -273.1626    201.166        0.0203         0.273       5
   8  -273.16331    201.535         0.005         0.094      31

VASP's OSZICAR for Yb2SO6, on the final 6×4×3 k-mesh:
       N       E                     dE             d eps       ncg     rms          rms(c)
DAV:   1    -0.273163076648E+03   -0.27316E+03   -0.17852E-04 28869   0.758E-02    0.906E-02
DAV:   2    -0.273163076882E+03   -0.23425E-06   -0.60771E-06 16791   0.374E-02    0.783E-02
DAV:   3    -0.273163076054E+03    0.82857E-06   -0.32611E-06 15288   0.116E-01    0.347E-02
DAV:   4    -0.273163076317E+03   -0.26327E-06   -0.20447E-06 14010   0.431E-02    0.174E-02
DAV:   5    -0.273163076113E+03    0.20367E-06   -0.15152E-06 12894   0.345E-02
   1 F= -.27316308E+03 E0= -.27316308E+03  d E =-.630941E-11  mag=     4.0000

The lowest states of the two searches for Yb2S5O18, in the potential:
group  atoms  Å³/atom  meV/atom
P21       50    12.36       0.0
P1        50    12.93       0.4
P1        50    12.56       0.5
P1        50    12.62       3.6
P1        50    12.56       3.8
P1        50    13.12       5.1
P1        50    13.10       9.8
P1        50    13.57      14.9
P1        50    13.40      15.6
P1        50    13.54      15.9
P1        50    13.38      16.4
P1        50    14.48      19.8

The lowest of them:
P21; a 8.742, b 8.547, c 9.142, α 90.0, β 115.2, γ 90.0
Yb 2a 0.708 0.731 0.759
Yb 2a 0.343 0.793 0.156
S 2a 0.042 0.367 0.670
S 2a 0.040 0.692 0.614
S 2a 0.516 0.616 0.002
S 2a 0.010 0.539 0.084
S 2a 0.454 0.490 0.456
O 2a 0.041 0.037 0.787
O 2a 0.478 0.895 0.635
O 2a 0.445 0.955 0.025
O 2a 0.576 0.502 0.633
O 2a 0.908 0.187 0.926
O 2a 0.698 0.908 0.554
O 2a 0.414 0.161 0.826
O 2a 0.871 0.912 0.904
O 2a 0.580 0.151 0.607
O 2a 0.668 0.139 0.050
O 2a 0.144 0.019 0.077
O 2a 0.423 0.218 0.091
O 2a 0.189 0.779 0.664
O 2a 0.941 0.681 0.702
O 2a 0.130 0.857 0.364
O 2a 0.090 0.244 0.564
O 2a 0.931 0.019 0.429
O 2a 0.824 0.866 0.177
Yb has 7 O at 2.14–2.50 Å; S has 4 O at 1.39–1.66 Å.

The lowest states of the two searches for Yb2S6O21, in the potential:
group  atoms  Å³/atom  meV/atom
P1        58    13.16       0.0
P1        58    13.21       1.0
P1        58    13.12       2.7
P1        58    13.64      12.3
P1        58    13.53      15.2
P1        58    14.06      17.1
P1        58    15.11     175.4
P1        58    14.49     195.0
P1        58    14.70     198.1
P1        58    14.80     200.2
P1        58    14.30     201.7
P1        58    14.28     203.4

The lowest of them:
P1; a 5.296, b 6.414, c 24.430, α 91.1, β 90.8, γ 113.1
Yb 0.464 0.218 0.100
Yb 0.084 0.449 0.395
Yb 0.687 0.642 0.612
Yb 0.951 0.142 0.876
S 0.901 0.088 0.186
S 0.588 0.470 0.299
S 0.184 0.620 0.710
S 0.452 0.186 0.782
S 0.010 0.257 0.635
S 0.643 0.530 0.862
S 0.020 0.715 0.147
S 0.775 0.833 0.374
S 0.572 0.744 0.033
S 0.483 0.284 0.482
S 0.244 0.818 0.529
S 0.387 0.007 0.966
O 0.403 0.554 0.064
O 0.675 0.963 0.061
O 0.759 0.704 0.997
O 0.569 0.451 0.525
O 0.686 0.320 0.441
O 0.214 0.240 0.459
O 0.177 0.660 0.484
O 0.398 0.772 0.572
O 0.015 0.863 0.549
O 0.181 0.965 0.923
O 0.664 0.089 0.945
O 0.363 0.154 0.009
O 0.471 0.184 0.725
O 0.343 0.374 0.332
O 0.549 0.455 0.242
O 0.809 0.415 0.321
O 0.530 0.719 0.406
O 0.124 0.219 0.150
O 0.974 0.100 0.242
O 0.652 0.120 0.173
O 0.619 0.095 0.813
O 0.584 0.458 0.799
O 0.174 0.108 0.803
O 0.455 0.681 0.688
O 0.017 0.714 0.679
O 0.172 0.635 0.767
O 0.288 0.315 0.617
O 0.851 0.021 0.639
O 0.870 0.375 0.604
O 0.865 0.467 0.880
O 0.387 0.410 0.890
O 0.715 0.769 0.862
O 0.186 0.864 0.106
O 0.836 0.509 0.119
O 0.160 0.687 0.194
O 0.693 0.746 0.313
O 0.852 0.071 0.371
O 0.000 0.771 0.390
O 0.329 0.768 0.989
O 0.473 0.053 0.508
O 0.032 0.346 0.697
O 0.807 0.825 0.165
Yb has 7 or 8 O at 2.15–2.50 Å; S has 3 or 4 O at 1.40–1.66 Å (uncounted ones from 1.71).

The lowest states of the two searches for YbS2O7, in the potential:
group  atoms  Å³/atom  meV/atom
P1        20    13.13       0.0
P1        40    12.93       4.5
P1        20    13.02       5.3
P1        20    13.21       6.1
P1        20    12.64       6.3
P1        20    13.26       6.4
P1        20    13.51       7.7
P-1       20    13.91       9.0
P1        20    14.00      10.8
P1        20    14.01      10.8
P1        20    13.30      12.7
P1        20    13.70      13.2

The lowest of them:
P1; a 5.253, b 5.371, c 9.767, α 96.1, β 99.5, γ 102.3
Yb 0.122 0.116 0.516
Yb 0.574 0.915 0.978
S 0.153 0.898 0.225
S 0.666 0.407 0.298
S 0.114 0.289 0.868
S 0.577 0.745 0.625
O 0.654 0.733 0.774
O 0.284 0.538 0.934
O 0.812 0.796 0.559
O 0.047 0.286 0.716
O 0.214 0.174 0.291
O 0.085 0.755 0.340
O 0.385 0.840 0.177
O 0.666 0.306 0.156
O 0.870 0.241 0.925
O 0.403 0.500 0.551
O 0.925 0.841 0.109
O 0.256 0.085 0.895
O 0.776 0.264 0.402
O 0.440 0.955 0.609
Yb has 7 O at 2.15–2.49 Å; S has 2 or 4 O at 1.44–1.50 Å.

The lowest states of the two searches for Yb2S3O11, in the potential:
group  atoms  Å³/atom  meV/atom
Pna21     64    15.00       0.0
C2        32    15.00       1.4
C2        32    15.00       1.4
P-1       32    15.05       2.7
P-1       32    15.05       2.7
Cc        32    15.04       6.1
Cc        32    15.04       6.1
Fdd2      64    15.14       6.9
P1        64    15.08      19.3
P1        64    14.26      23.8
P1        64    14.33      25.7
P1        16    15.08      29.1

The lowest of them:
Pna21; a 10.174, b 14.036, c 6.721, α 90.0, β 90.0, γ 90.0
Yb 4a 0.342 0.107 0.335
Yb 4a 0.588 0.622 0.861
S 4a 0.635 0.957 0.338
S 4a 0.370 0.754 0.732
S 4a 0.385 0.417 0.867
O 4a 0.509 0.006 0.323
O 4a 0.249 0.766 0.868
O 4a 0.493 0.778 0.855
O 4a 0.260 0.972 0.857
O 4a 0.365 0.107 0.010
O 4a 0.657 0.900 0.159
O 4a 0.239 0.968 0.337
O 4a 0.623 0.356 0.242
O 4a 0.508 0.516 0.410
O 4a 0.628 0.648 0.537
O 4a 0.416 0.362 0.688
Yb has 7 O at 2.18–2.42 Å; S has 3 or 4 O at 1.46–1.55 Å.

The lowest states of the two searches for Yb2S2O9, in the potential:
group  atoms  Å³/atom  meV/atom
C2/m      26    14.19       0.0
C2/m      26    14.21       0.0
P-1       26    13.40      18.7
P-1       26    13.40      18.7
P-1       52    13.78      31.9
P-1       26    12.98      32.8
P-1       26    12.98      32.8
P21       26    12.84      34.9
P1        26    13.73      35.2
P-1       52    13.73      35.2
P-1       52    13.50      36.3
P1        26    13.17      40.4

The lowest of them:
C2/m; a 14.038, b 6.812, c 10.233, α 90.0, β 131.0, γ 90.0
Yb 4i 0.944 0.000 0.598
Yb 4i 0.309 0.000 0.864
S 4i 0.908 0.500 0.668
S 4i 0.669 0.500 0.052
O 8j 0.683 0.325 0.146
O 8j 0.067 0.675 0.386
O 4i 0.018 0.500 0.141
O 4i 0.276 0.000 0.596
O 4i 0.231 0.500 0.960
O 4i 0.044 0.000 0.879
O 4i 0.883 0.000 0.343
Yb has 6 or 7 O at 2.07–2.46 Å; S has 4 O at 1.45–1.49 Å.

The lowest of them:
P-1; a 3.744, b 6.129, c 7.299, α 73.2, β 76.8, γ 89.0
Os 2i 0.401 0.836 0.760
S 2i 0.382 0.681 0.226
O 1f 0.500 0.000 0.500
O 2i 0.105 0.174 0.230
O 2i 0.587 0.472 0.290
O 2i 0.904 0.292 0.620
O 2i 0.262 0.662 0.048
O 2i 0.657 0.882 0.152
Os has 6 O at 1.83–2.02 Å; S has 4 O at 1.41–1.51 Å.

The lowest of them:
P1; a 4.740, b 7.334, c 7.338, α 88.9, β 75.2, γ 86.2
Os 0.493 0.616 0.190
Os 0.865 0.513 0.811
S 0.000 0.107 0.979
S 0.938 0.358 0.389
S 0.434 0.750 0.623
O 0.300 0.805 0.151
O 0.701 0.070 0.008
O 0.503 0.464 0.985
O 0.679 0.394 0.311
O 0.869 0.648 0.034
O 0.581 0.745 0.418
O 0.825 0.346 0.600
O 0.277 0.579 0.672
O 0.095 0.193 0.313
O 0.681 0.738 0.720
O 0.256 0.913 0.677
O 0.079 0.288 0.898
O 0.112 0.522 0.358
Os has 6 O at 1.67–2.09 Å; S has 2 or 4 O at 1.42–1.52 Å.

The lowest of them:
P-1; a 5.015, b 6.856, c 6.869, α 110.6, β 97.8, γ 111.1
Os 1e 0.500 0.500 0.000
Os 2i 0.328 0.602 0.521
S 2i 0.772 0.151 0.801
O 2i 0.557 0.539 0.302
O 2i 0.049 0.649 0.669
O 2i 0.228 0.808 0.396
O 2i 0.709 0.909 0.742
O 2i 0.540 0.195 0.896
O 2i 0.066 0.300 0.963
Os has 6 O at 1.89–2.11 Å; S has 4 O at 1.46–1.48 Å; Os–Os contacts of 2.57 Å.

The lowest of them:
P-1; a 4.662, b 6.036, c 6.234, α 61.5, β 87.7, γ 86.9
Os 2i 0.806 0.086 0.105
S 2i 0.273 0.321 0.326
O 1d 0.500 0.000 0.000
O 2i 0.862 0.861 0.731
O 2i 0.580 0.312 0.276
O 2i 0.213 0.254 0.584
O 2i 0.136 0.572 0.187
Os has 4 O at 1.79–2.05 Å; S has 4 O at 1.46–1.48 Å; Os–Os contacts of 2.64 Å.
